# Phonons of S95 in DFT: Fr5Hg

Calculated with VASP (r²SCAN+rVV10) and phonopy.

## The displacements

| Run | Atom | Displacement (Å) | Energy above the undisplaced cell (meV) | Restoring force over displacement (eV/Å²) | Electronic steps |
| --- | --- | --- | --- | --- | --- |
| 1 | Hg 1 | 0.0200 0.0000 0.0000 | 0.37 | 2.041 | 14 |
| 2 | Hg 1 | −0.0092 0.0177 −0.0001 | 1.25 | 1.881 | 14 |
| 3 | Hg 1 | 0.0003 0.0016 0.0199 | 0.06 | 1.066 | 14 |
| 4 | Hg 3 | 0.0200 0.0000 0.0000 | 0.66 | 2.211 | 14 |
| 5 | Hg 3 | −0.0092 0.0177 −0.0001 | −0.25 | 1.890 | 14 |
| 6 | Hg 3 | 0.0003 0.0016 0.0199 | 0.34 | 1.039 | 14 |
| 7 | Hg 5 | 0.0200 0.0000 0.0000 | 0.52 | 2.349 | 14 |
| 8 | Hg 5 | −0.0092 0.0177 −0.0001 | 0.40 | 2.005 | 14 |
| 9 | Hg 5 | 0.0003 0.0016 0.0199 | −0.17 | 1.051 | 14 |
| 10 | Hg 7 | 0.0200 0.0000 0.0000 | 0.41 | 2.319 | 14 |
| 11 | Hg 7 | −0.0092 0.0177 −0.0001 | 0.26 | 2.058 | 14 |
| 12 | Hg 7 | 0.0003 0.0016 0.0199 | 0.28 | 1.024 | 14 |
| 13 | Fr 9 | 0.0200 0.0000 0.0000 | 0.25 | 0.336 | 14 |
| 14 | Fr 9 | −0.0092 0.0177 −0.0001 | 0.28 | 0.302 | 14 |
| 15 | Fr 9 | 0.0003 0.0016 0.0199 | −0.11 | 0.299 | 14 |
| 16 | Fr 11 | 0.0200 0.0000 0.0000 | −0.18 | 0.317 | 14 |
| 17 | Fr 11 | −0.0092 0.0177 −0.0001 | −0.11 | 0.306 | 14 |
| 18 | Fr 11 | 0.0003 0.0016 0.0199 | −0.10 | 0.280 | 14 |
| 19 | Fr 13 | 0.0200 0.0000 0.0000 | 0.13 | 0.324 | 14 |
| 20 | Fr 13 | −0.0092 0.0177 −0.0001 | −0.13 | 0.302 | 14 |
| 21 | Fr 13 | 0.0003 0.0016 0.0199 | −0.03 | 0.290 | 14 |
| 22 | Fr 15 | 0.0200 0.0000 0.0000 | 0.05 | 0.329 | 14 |
| 23 | Fr 15 | −0.0092 0.0177 −0.0001 | 0.30 | 0.303 | 14 |
| 24 | Fr 15 | 0.0003 0.0016 0.0199 | −0.01 | 0.275 | 14 |
| 25 | Fr 17 | 0.0200 0.0000 0.0000 | −0.13 | 0.317 | 14 |
| 26 | Fr 17 | −0.0092 0.0177 −0.0001 | −0.04 | 0.294 | 14 |
| 27 | Fr 17 | 0.0003 0.0016 0.0199 | 0.53 | 0.296 | 14 |
| 28 | Fr 19 | 0.0200 0.0000 0.0000 | 0.24 | 0.335 | 14 |
| 29 | Fr 19 | −0.0092 0.0177 −0.0001 | 0.05 | 0.295 | 14 |
| 30 | Fr 19 | 0.0003 0.0016 0.0199 | 0.06 | 0.291 | 14 |
| 31 | Fr 21 | 0.0200 0.0000 0.0000 | −0.04 | 0.329 | 14 |
| 32 | Fr 21 | −0.0092 0.0177 −0.0001 | 0.42 | 0.304 | 14 |
| 33 | Fr 21 | 0.0003 0.0016 0.0199 | −0.47 | 0.261 | 14 |
| 34 | Fr 23 | 0.0200 0.0000 0.0000 | 0.11 | 0.324 | 14 |
| 35 | Fr 23 | −0.0092 0.0177 −0.0001 | −0.21 | 0.288 | 14 |
| 36 | Fr 23 | 0.0003 0.0016 0.0199 | −0.39 | 0.275 | 14 |
| 37 | Fr 25 | 0.0200 0.0000 0.0000 | 0.16 | 0.331 | 14 |
| 38 | Fr 25 | −0.0092 0.0177 −0.0001 | 0.10 | 0.291 | 14 |
| 39 | Fr 25 | 0.0003 0.0016 0.0199 | 0.81 | 0.288 | 14 |
| 40 | Fr 27 | 0.0200 0.0000 0.0000 | −0.01 | 0.312 | 14 |
| 41 | Fr 27 | −0.0092 0.0177 −0.0001 | −0.07 | 0.291 | 14 |
| 42 | Fr 27 | 0.0003 0.0016 0.0199 | 0.18 | 0.263 | 14 |
| 43 | Fr 29 | 0.0200 0.0000 0.0000 | 0.12 | 0.327 | 14 |
| 44 | Fr 29 | −0.0092 0.0177 −0.0001 | −0.23 | 0.298 | 14 |
| 45 | Fr 29 | 0.0003 0.0016 0.0199 | −0.23 | 0.302 | 14 |
| 46 | Fr 31 | 0.0200 0.0000 0.0000 | −0.10 | 0.308 | 14 |
| 47 | Fr 31 | −0.0092 0.0177 −0.0001 | 0.19 | 0.306 | 14 |
| 48 | Fr 31 | 0.0003 0.0016 0.0199 | 0.31 | 0.290 | 14 |
| 49 | Fr 33 | 0.0200 0.0000 0.0000 | 0.17 | 0.335 | 14 |
| 50 | Fr 33 | −0.0092 0.0177 −0.0001 | 0.16 | 0.313 | 14 |
| 51 | Fr 33 | 0.0003 0.0016 0.0199 | 0.18 | 0.261 | 14 |
| 52 | Fr 35 | 0.0200 0.0000 0.0000 | −0.00 | 0.339 | 14 |
| 53 | Fr 35 | −0.0092 0.0177 −0.0001 | 0.27 | 0.312 | 14 |
| 54 | Fr 35 | 0.0003 0.0016 0.0199 | 0.08 | 0.246 | 14 |
| 55 | Fr 37 | 0.0200 0.0000 0.0000 | −0.11 | 1.003 | 14 |
| 56 | Fr 37 | −0.0092 0.0177 −0.0001 | 0.08 | 0.875 | 14 |
| 57 | Fr 37 | 0.0003 0.0016 0.0199 | 0.59 | 1.271 | 14 |
| 58 | Fr 39 | 0.0200 0.0000 0.0000 | 0.21 | 1.000 | 14 |
| 59 | Fr 39 | −0.0092 0.0177 −0.0001 | 0.11 | 0.868 | 14 |
| 60 | Fr 39 | 0.0003 0.0016 0.0199 | 0.50 | 1.260 | 14 |
| 61 | Fr 41 | 0.0200 0.0000 0.0000 | 0.38 | 0.981 | 14 |
| 62 | Fr 41 | −0.0092 0.0177 −0.0001 | 0.12 | 0.861 | 14 |
| 63 | Fr 41 | 0.0003 0.0016 0.0199 | −0.28 | 1.199 | 14 |
| 64 | Fr 43 | 0.0200 0.0000 0.0000 | 0.22 | 0.963 | 14 |
| 65 | Fr 43 | −0.0092 0.0177 −0.0001 | 0.17 | 0.834 | 14 |
| 66 | Fr 43 | 0.0003 0.0016 0.0199 | 0.25 | 1.214 | 14 |
| 67 | Fr 45 | 0.0200 0.0000 0.0000 | 0.03 | 0.333 | 14 |
| 68 | Fr 45 | −0.0092 0.0177 −0.0001 | 0.33 | 0.302 | 14 |
| 69 | Fr 45 | 0.0003 0.0016 0.0199 | 0.07 | 0.238 | 14 |
| 70 | Fr 47 | 0.0200 0.0000 0.0000 | 0.05 | 0.330 | 14 |
| 71 | Fr 47 | −0.0092 0.0177 −0.0001 | −0.33 | 0.298 | 14 |
| 72 | Fr 47 | 0.0003 0.0016 0.0199 | 0.14 | 0.268 | 14 |
| 73 | Hg 1 | −0.0200 −0.0000 −0.0000 | 0.45 | 2.191 | 14 |
| 74 | Hg 1 | 0.0092 −0.0177 0.0001 | −0.51 | 1.918 | 14 |
| 75 | Hg 1 | −0.0003 −0.0016 −0.0199 | 0.35 | 1.004 | 14 |
| 76 | Hg 3 | −0.0200 −0.0000 −0.0000 | 0.22 | 2.187 | 14 |
| 77 | Hg 3 | 0.0092 −0.0177 0.0001 | 1.01 | 1.936 | 14 |
| 78 | Hg 3 | −0.0003 −0.0016 −0.0199 | 0.09 | 1.105 | 14 |
| 79 | Hg 5 | −0.0200 −0.0000 −0.0000 | 0.40 | 2.292 | 14 |
| 80 | Hg 5 | 0.0092 −0.0177 0.0001 | 0.40 | 2.070 | 14 |
| 81 | Hg 5 | −0.0003 −0.0016 −0.0199 | 0.55 | 0.932 | 14 |
| 82 | Hg 7 | −0.0200 −0.0000 −0.0000 | 0.51 | 2.292 | 14 |
| 83 | Hg 7 | 0.0092 −0.0177 0.0001 | 0.55 | 2.085 | 14 |
| 84 | Hg 7 | −0.0003 −0.0016 −0.0199 | 0.13 | 1.042 | 14 |
| 85 | Fr 9 | −0.0200 −0.0000 −0.0000 | −0.12 | 0.316 | 14 |
| 86 | Fr 9 | 0.0092 −0.0177 0.0001 | −0.17 | 0.299 | 14 |
| 87 | Fr 9 | −0.0003 −0.0016 −0.0199 | 0.22 | 0.297 | 14 |
| 88 | Fr 11 | −0.0200 −0.0000 −0.0000 | 0.30 | 0.339 | 14 |
| 89 | Fr 11 | 0.0092 −0.0177 0.0001 | 0.22 | 0.302 | 14 |
| 90 | Fr 11 | −0.0003 −0.0016 −0.0199 | 0.20 | 0.294 | 14 |
| 91 | Fr 13 | −0.0200 −0.0000 −0.0000 | −0.01 | 0.318 | 14 |
| 92 | Fr 13 | 0.0092 −0.0177 0.0001 | 0.24 | 0.300 | 14 |
| 93 | Fr 13 | −0.0003 −0.0016 −0.0199 | 0.14 | 0.284 | 14 |
| 94 | Fr 15 | −0.0200 −0.0000 −0.0000 | 0.07 | 0.335 | 14 |
| 95 | Fr 15 | 0.0092 −0.0177 0.0001 | −0.18 | 0.301 | 14 |
| 96 | Fr 15 | −0.0003 −0.0016 −0.0199 | 0.12 | 0.270 | 14 |
| 97 | Fr 17 | −0.0200 −0.0000 −0.0000 | 0.25 | 0.329 | 14 |
| 98 | Fr 17 | 0.0092 −0.0177 0.0001 | 0.15 | 0.298 | 14 |
| 99 | Fr 17 | −0.0003 −0.0016 −0.0199 | −0.42 | 0.278 | 14 |
| 100 | Fr 19 | −0.0200 −0.0000 −0.0000 | −0.12 | 0.317 | 14 |
| 101 | Fr 19 | 0.0092 −0.0177 0.0001 | 0.06 | 0.301 | 14 |
| 102 | Fr 19 | −0.0003 −0.0016 −0.0199 | 0.05 | 0.306 | 14 |
| 103 | Fr 21 | −0.0200 −0.0000 −0.0000 | 0.16 | 0.327 | 14 |
| 104 | Fr 21 | 0.0092 −0.0177 0.0001 | −0.32 | 0.300 | 14 |
| 105 | Fr 21 | −0.0003 −0.0016 −0.0199 | 0.57 | 0.267 | 14 |
| 106 | Fr 23 | −0.0200 −0.0000 −0.0000 | 0.01 | 0.324 | 14 |
| 107 | Fr 23 | 0.0092 −0.0177 0.0001 | 0.32 | 0.305 | 14 |
| 108 | Fr 23 | −0.0003 −0.0016 −0.0199 | 0.50 | 0.290 | 14 |
| 109 | Fr 25 | −0.0200 −0.0000 −0.0000 | −0.04 | 0.324 | 14 |
| 110 | Fr 25 | 0.0092 −0.0177 0.0001 | 0.01 | 0.299 | 14 |
| 111 | Fr 25 | −0.0003 −0.0016 −0.0199 | −0.70 | 0.270 | 14 |
| 112 | Fr 27 | −0.0200 −0.0000 −0.0000 | 0.13 | 0.320 | 14 |
| 113 | Fr 27 | 0.0092 −0.0177 0.0001 | 0.17 | 0.295 | 14 |
| 114 | Fr 27 | −0.0003 −0.0016 −0.0199 | −0.08 | 0.271 | 14 |
| 115 | Fr 29 | −0.0200 −0.0000 −0.0000 | −0.01 | 0.311 | 14 |
| 116 | Fr 29 | 0.0092 −0.0177 0.0001 | 0.34 | 0.307 | 14 |
| 117 | Fr 29 | −0.0003 −0.0016 −0.0199 | 0.34 | 0.298 | 14 |
| 118 | Fr 31 | −0.0200 −0.0000 −0.0000 | 0.22 | 0.322 | 14 |
| 119 | Fr 31 | 0.0092 −0.0177 0.0001 | −0.08 | 0.307 | 14 |
| 120 | Fr 31 | −0.0003 −0.0016 −0.0199 | −0.20 | 0.294 | 14 |
| 121 | Fr 33 | −0.0200 −0.0000 −0.0000 | −0.04 | 0.332 | 14 |
| 122 | Fr 33 | 0.0092 −0.0177 0.0001 | −0.04 | 0.319 | 14 |
| 123 | Fr 33 | −0.0003 −0.0016 −0.0199 | −0.08 | 0.254 | 14 |
| 124 | Fr 35 | −0.0200 −0.0000 −0.0000 | 0.12 | 0.338 | 14 |
| 125 | Fr 35 | 0.0092 −0.0177 0.0001 | −0.16 | 0.315 | 14 |
| 126 | Fr 35 | −0.0003 −0.0016 −0.0199 | 0.01 | 0.247 | 14 |
| 127 | Fr 37 | −0.0200 −0.0000 −0.0000 | 0.50 | 0.997 | 14 |
| 128 | Fr 37 | 0.0092 −0.0177 0.0001 | 0.26 | 0.871 | 14 |
| 129 | Fr 37 | −0.0003 −0.0016 −0.0199 | −0.10 | 1.239 | 14 |
| 130 | Fr 39 | −0.0200 −0.0000 −0.0000 | 0.18 | 0.996 | 14 |
| 131 | Fr 39 | 0.0092 −0.0177 0.0001 | 0.23 | 0.872 | 14 |
| 132 | Fr 39 | −0.0003 −0.0016 −0.0199 | −0.01 | 1.228 | 14 |
| 133 | Fr 41 | −0.0200 −0.0000 −0.0000 | −0.00 | 0.978 | 14 |
| 134 | Fr 41 | 0.0092 −0.0177 0.0001 | 0.21 | 0.861 | 14 |
| 135 | Fr 41 | −0.0003 −0.0016 −0.0199 | 0.76 | 1.238 | 14 |
| 136 | Fr 43 | −0.0200 −0.0000 −0.0000 | 0.16 | 0.968 | 14 |
| 137 | Fr 43 | 0.0092 −0.0177 0.0001 | 0.16 | 0.831 | 14 |
| 138 | Fr 43 | −0.0003 −0.0016 −0.0199 | 0.23 | 1.247 | 14 |
| 139 | Fr 45 | −0.0200 −0.0000 −0.0000 | 0.10 | 0.334 | 14 |
| 140 | Fr 45 | 0.0092 −0.0177 0.0001 | −0.22 | 0.297 | 14 |
| 141 | Fr 45 | −0.0003 −0.0016 −0.0199 | 0.01 | 0.241 | 14 |
| 142 | Fr 47 | −0.0200 −0.0000 −0.0000 | 0.07 | 0.330 | 14 |
| 143 | Fr 47 | 0.0092 −0.0177 0.0001 | 0.44 | 0.301 | 14 |
| 144 | Fr 47 | −0.0003 −0.0016 −0.0199 | −0.04 | 0.265 | 14 |

## The run that the report quotes

```
DAV:   8    -0.286964892529E+04   -0.88230E-03   -0.10102E-03  3440   0.599E-02    0.908E-02
DAV:   9    -0.286964920986E+04   -0.28457E-03   -0.46648E-04  3464   0.346E-02    0.441E-02
DAV:  10    -0.286964927971E+04   -0.69848E-04   -0.61880E-05  3456   0.154E-02    0.315E-02
DAV:  11    -0.286964938603E+04   -0.10632E-03   -0.14062E-04  2912   0.218E-02    0.278E-02
DAV:  12    -0.286964941904E+04   -0.33016E-04   -0.10334E-04  3168   0.183E-02    0.184E-02
DAV:  13    -0.286964942149E+04   -0.24501E-05   -0.10797E-05  2480   0.702E-03    0.112E-02
DAV:  14    -0.286964942206E+04   -0.56833E-06   -0.10693E-06  2080   0.427E-03
   1 F= -.28696494E+04 E0= -.28695071E+04  d E =-.284729E+00
```

```
  FREE ENERGIE OF THE ION-ELECTRON SYSTEM (eV)
  ---------------------------------------------------
  free  energy   TOTEN  =     -2869.64942206 eV

  energy  without entropy=    -2869.36469265  energy(sigma->0) =    -2869.50705735
 POSITION                                       TOTAL-FORCE (eV/Angst)
 -----------------------------------------------------------------------------------
      2.20124      3.66999     33.67190         0.000664     -0.050358      0.011190
      7.40903      3.67592     33.68077         0.000845     -0.050735      0.011091
      5.00980     11.57841     33.66723        -0.009214      0.031263     -0.008214
     -0.19799     11.57247     33.65837        -0.011118      0.031216     -0.008231
      4.94032      8.41607     33.64898        -0.050322      0.002059      0.017393
     -0.28747      8.41012     33.64008        -0.003489     -0.002966      0.018073
      2.28306      6.80812     33.67047         0.016053      0.017987     -0.004284
      7.49085      6.81406     33.67934         0.021385     -0.000426     -0.004120
      1.09441      4.50498     44.95580        -0.010893     -0.017560      0.007962
      6.30220      4.51092     44.96466        -0.010947     -0.017603      0.008019
      3.49813      9.21390     44.91514         0.013918      0.016263      0.004576
     -1.70966      9.20796     44.90627         0.013946      0.016279      0.004640
      2.54749      2.73067      4.46246        -0.003064      0.008851      0.003626
      7.75528      2.73661      4.47132        -0.003063      0.008850      0.003604
      5.16415      7.50927      4.38998         0.000469     -0.012382      0.004822
     -0.04364      7.50333      4.38111         0.000466     -0.012379      0.004836
      4.48666      4.64226      9.03366         0.011249      0.010318     -0.025773
     -0.72113      4.63633      9.02479         0.011255      0.010314     -0.025782
      2.19204      9.42395      8.85469        -0.010458     -0.005127      0.000030
     -3.01575      9.41802      8.84582        -0.010475     -0.005151      0.000040
      1.38229      6.76954     13.39105         0.004822     -0.017659      0.027766
      6.59008      6.77547     13.39991         0.004810     -0.017650      0.027782
      3.91362      1.88116     13.38436        -0.003021      0.014767      0.022443
      9.12141      1.88709     13.39323        -0.002981      0.014767      0.022447
      3.70411      8.64106     18.08378        -0.004444     -0.005877     -0.038033
     -1.50368      8.63513     18.07491        -0.004450     -0.005849     -0.038022
      0.88143      3.84769     17.89265         0.003939      0.008487     -0.007376
      6.08922      3.85362     17.90152         0.003911      0.008479     -0.007382
      5.60090     10.85640     22.42642        -0.005101      0.014141      0.014575
      0.39311     10.85047     22.41755        -0.005078      0.014126      0.014587
      2.58890      6.06223     22.48917         0.009610     -0.002877     -0.011182
      7.79669      6.06817     22.49803         0.009614     -0.002881     -0.011280
      2.42385      3.46095     26.97071        -0.004720     -0.007975     -0.004547
      7.63164      3.46688     26.97957        -0.004688     -0.007915     -0.004525
      5.01062      8.25210     26.92538         0.002983     -0.010070      0.000768
     -0.19717      8.24616     26.91651         0.002843     -0.010068      0.000755
      4.83586      5.22322     31.30121         0.013865      0.011373     -0.020001
     -0.37193      5.21729     31.29234         0.014497      0.011249     -0.020126
      2.36416     10.01148     31.28228         0.002417     -0.002137     -0.009887
     -2.84363     10.00554     31.27341         0.002024      0.003439     -0.018326
      2.36486      9.99747     36.03058        -0.004711     -0.003317      0.023022
     -2.84293      9.99154     36.02172        -0.005254      0.001890      0.031116
      4.83512      5.22080     36.06961        -0.001319      0.000903      0.001043
     -0.37267      5.21487     36.06074        -0.000824      0.000794      0.001131
      4.32978     12.02828     40.47229         0.002102     -0.015731     -0.002008
     -0.87801     12.02235     40.46342         0.002066     -0.015735     -0.002013
      1.55604      7.18996     40.43521        -0.000060      0.021279     -0.008037
      6.76383      7.19589     40.44408        -0.000057      0.021334     -0.008187
 -----------------------------------------------------------------------------------
    total drift:                               -0.001596     -0.001339      0.001169
```

## Frequencies at the wave vectors that the supercell holds, in THz

(0.500, 0.500, 0.000): 0.09 0.22 0.23 0.28 0.33 0.34 0.36 0.38 0.38 0.39 0.39 0.41 0.42 0.42 0.43 0.44 0.45 0.45 0.46 0.48 0.50 0.53 0.54 0.55 0.56 0.57 0.58 0.58 0.59 0.60 0.64 0.65 0.67 0.69 0.77 0.79 0.81 0.81 0.84 0.85 0.85 0.85 0.86 0.86 0.87 0.87 0.88 0.88 0.88 0.89 0.89 0.90 0.91 0.92 0.93 0.93 0.98 1.04 1.05 1.05 1.06 1.07 1.16 1.21 1.36 1.38 1.46 1.51 1.85 1.96 1.99 2.12
